# Self-consistent phonons for S1: TiRe6Si2O18

Its self-consistent runs, the preliminary ones and those for corrections included. Energies and band edges depend on the cutoff and k-points, and different programs and functionals share no zero. A gap that is reported also takes in k-points off these meshes
| Program | Functional | Cutoff (eV) | Cell | Å³/atom | k-points | Energy (eV) | Band edges on its mesh (eV) | Pressure (GPa) | Largest force (eV/Å) |
| --- | --- | --- | --- | --- | --- | --- | --- | --- | --- |
| Our DFT code | r2scan+rvv10 | 500 | Ti1Re6Si2O18 | 9.521 | 9 | −79287.93446 | 14.1903 14.6084 | −0.605 | 0.0498 |
| Our DFT code | r2scan+rvv10 | 500 | Ti1Re6Si2O18 | 9.506 | 18 | −79287.93442 | 14.3819 14.5700 | −0.002 | 0.0096 |
| Our DFT code | r2scan+rvv10 | 500 | Ti1Re6Si2O18 | 9.506 | 35 | −79287.93471 | 14.3817 14.5703 | −0.003 | 0.0083 |
| Our DFT code | r2scan+rvv10 | 500 | Ti1Re6Si2O18 | 9.506 | 25 | −79287.93476 | 14.3625 14.5845 | −0.003 | 0.0084 |
| Our DFT code | r2scan+rvv10 | 500 | Ti1Re6Si2O18 | 9.506 | 72 | −79287.93480 | 14.2942 14.6126 | −0.004 | 0.0054 |
| Our DFT code | r2scan+rvv10 | 500 | Ti3Re18Si6O54 | 9.591 | 24 | −237858.40563 | 14.1626 14.3483 | −1.106 | 4.4156 |
| Our DFT code | r2scan+rvv10 | 500 | Ti3Re18Si6O54 | 9.591 | 24 | −237858.72290 | 14.2139 14.4496 | −0.288 | 5.6962 |
| Our DFT code | r2scan+rvv10 | 500 | Ti3Re18Si6O54 | 9.591 | 24 | −237858.47061 | 14.1087 14.4247 | −1.221 | 5.0570 |
| Our DFT code | r2scan+rvv10 | 500 | Ti3Re18Si6O54 | 9.591 | 24 | −237858.50842 | 14.1839 14.3213 | −1.474 | 3.6720 |
| Our DFT code | r2scan+rvv10 | 500 | Ti3Re18Si6O54 | 9.591 | 24 | −237858.88912 | 14.2134 14.3600 | −1.360 | 3.7933 |
| Our DFT code | r2scan+rvv10 | 500 | Ti3Re18Si6O54 | 9.591 | 24 | −237859.59170 | 14.1634 14.4925 | −0.876 | 3.3452 |
| Our DFT code | r2scan+rvv10 | 500 | Ti3Re18Si6O54 | 9.591 | 24 | −237858.40177 | 14.2244 14.4984 | −0.005 | 4.5067 |
| Our DFT code | r2scan+rvv10 | 500 | Ti3Re18Si6O54 | 9.591 | 24 | −237858.86416 | 14.1618 14.4427 | −0.803 | 3.8868 |
| Our DFT code | r2scan+rvv10 | 500 | Ti3Re18Si6O54 | 9.591 | 24 | −237858.55225 | 14.1677 14.4779 | −0.945 | 4.3577 |
| Our DFT code | r2scan+rvv10 | 500 | Ti3Re18Si6O54 | 9.591 | 24 | −237858.07560 | 14.2292 14.4776 | 0.332 | 4.3745 |
| Our DFT code | r2scan+rvv10 | 500 | Ti3Re18Si6O54 | 9.591 | 24 | −237858.53310 | 14.2333 14.5332 | −0.392 | 4.1354 |
| Our DFT code | r2scan+rvv10 | 500 | Ti3Re18Si6O54 | 9.591 | 24 | −237857.78196 | 14.2280 14.5618 | −0.394 | 5.3804 |
| Our DFT code | r2scan+rvv10 | 500 | Ti3Re18Si6O54 | 9.591 | 24 | −237857.93967 | 14.1691 14.5412 | −0.602 | 4.4235 |
| Our DFT code | r2scan+rvv10 | 500 | Ti3Re18Si6O54 | 9.591 | 24 | −237858.69900 | 14.1810 14.4857 | −0.199 | 3.8720 |
